# A search for the first decomposition for S1: Mn3Sn2SO9

Its self-consistent runs, the preliminary ones and those for corrections included. Energies and band edges depend on the cutoff and k-points, and different programs and functionals share no zero
| Program | Functional | Cutoff (eV) | Cell | Å³/atom | k-points | Energy (eV) | Pressure (GPa) | Largest force (eV/Å) |
| --- | --- | --- | --- | --- | --- | --- | --- | --- |
| VASP | r2scan+rvv10 (spin) | 500 | Mn16O24 | 10.415 | 4 | −453.12808 |  | 4.1524 |
| VASP | r2scan+rvv10 (spin) | 600 | Mn16O24 | 10.373 | 4 | −480.54117 | −0.029 | 0.0261 |
| VASP | r2scan+rvv10 (spin) | 500 | Mn16O24 | 10.373 | 7 | −478.94469 |  | 0.3851 |
| VASP | r2scan+rvv10 (spin) | 500 | Mn16O24 | 10.373 | 7 | −480.37016 |  | 0.0351 |
| VASP | r2scan+rvv10 (spin) | 500 | Mn16O24 | 10.373 | 14 | −479.34915 |  | 0.3776 |
| VASP | r2scan+rvv10 (spin) | 600 | Mn16O24 | 10.334 | 10 | −479.89244 | −0.001 | 0.0186 |
| VASP | r2scan+rvv10 (spin) | 600 | Mn16O24 | 10.373 | 11 | −480.52871 | −0.056 | 0.0249 |
| VASP | r2scan+rvv10 (spin) | 600 | Mn16O24 | 10.334 | 21 | −479.89214 | 0.018 | 0.0180 |
| VASP | r2scan+rvv10 (spin) | 500 | Mn1S2 | 19.612 | 17 | −34.07931 |  | 0.0379 |
| VASP | r2scan+rvv10 (spin) | 600 | Mn1S2 | 18.336 | 17 | −34.11608 | −0.089 | 0.0013 |
| VASP | r2scan+rvv10 (spin) | 600 | Mn1S2 | 18.296 | 24 | −34.11694 | 0.001 | 0.0048 |
| VASP | r2scan+rvv10 (spin) | 600 | Mn1S2 | 18.296 | 69 | −34.12774 | −0.049 | 0.0078 |
| VASP | r2scan+rvv10 (spin) | 500 | Mn2S4 | 18.296 | 34 | −68.14546 |  | 0.1055 |
| VASP | r2scan+rvv10 (spin) | 500 | Mn1S2 | 18.296 | 29 | −34.11404 |  | 0.0067 |
| VASP | r2scan+rvv10 (spin) | 500 | Mn1S2 | 18.296 | 28 | −34.11141 |  | 0.0088 |
| VASP | r2scan+rvv10 (spin) | 500 | Mn2S4 | 18.296 | 16 | −68.22315 |  | 0.0239 |
| VASP | r2scan+rvv10 (spin) | 500 | Mn2S4 | 18.296 | 36 | −68.14168 |  | 0.1007 |
| VASP | r2scan+rvv10 (spin) | 500 | Mn4S8 | 18.296 | 8 | −136.44601 |  | 0.0182 |
| VASP | r2scan+rvv10 (spin) | 600 | Mn1S2 | 18.296 | 56 | −34.12763 | −0.041 | 0.0070 |
| VASP | r2scan+rvv10 (spin) | 500 | Mn1S2 | 19.612 | 54 | −34.09372 |  | 0.0431 |
| VASP | r2scan+rvv10 (spin) | 500 | Mn2S4 | 19.612 | 92 | −68.11306 |  | 0.1629 |
| VASP | r2scan+rvv10 (spin) | 500 | Mn1S2 | 19.612 | 69 | −34.09368 |  | 0.0434 |
| VASP | r2scan+rvv10 (spin) | 500 | Sn2O4 | 12.091 | 15 | −83.33456 |  | 0.0493 |
| VASP | r2scan+rvv10 | 600 | Sn2O4 | 12.022 | 12 | −83.33614 | −0.017 | 0.0026 |
| VASP | r2scan+rvv10 | 600 | Sn2O4 | 12.022 | 42 | −83.34061 | 0.068 | 0.0047 |
| VASP | r2scan+rvv10 (spin) | 500 | Mn4S4O16 | 12.329 | 9 | −229.85658 |  | 0.2133 |
| VASP | r2scan+rvv10 (spin) | 600 | Mn4S4O16 | 12.118 | 6 | −230.04717 | −0.018 | 0.0132 |
| VASP | r2scan+rvv10 (spin) | 500 | Mn4S4O16 | 12.118 | 9 | −229.92734 |  | 0.0521 |
| VASP | r2scan+rvv10 (spin) | 500 | Mn4S4O16 | 12.118 | 9 | −229.89858 |  | 0.0365 |
| VASP | r2scan+rvv10 (spin) | 500 | Mn4S4O16 | 12.118 | 9 | −229.91688 |  | 0.0459 |
| VASP | r2scan+rvv10 (spin) | 500 | Mn4S4O16 | 12.118 | 9 | −229.94240 |  | 0.0603 |
| VASP | r2scan+rvv10 (spin) | 600 | Mn4S4O16 | 12.118 | 24 | −230.09184 | −0.092 | 0.0395 |
| VASP | r2scan+rvv10 | 600 | S1O2 | 650.000 | 1 | −22.10580 | 0.001 | 0.0002 |
| VASP | r2scan+rvv10 | 600 | S1O2 | 650.000 | 1 | −22.10579 | 0.001 | 0.0003 |
| VASP | r2scan+rvv10 (spin) | 500 | Mn6O8 | 11.164 | 8 | −171.78652 |  | 0.0314 |
| VASP | r2scan+rvv10 (spin) | 600 | Mn6O8 | 11.203 | 8 | −171.84265 | −0.045 | 0.0087 |
| VASP | r2scan+rvv10 (spin) | 600 | Mn6O8 | 11.203 | 21 | −171.84266 | −0.047 | 0.0091 |
| VASP | r2scan+rvv10 (spin) | 500 | Mn6O8 | 11.203 | 12 | −172.09129 |  | 0.2439 |
| VASP | r2scan+rvv10 (spin) | 500 | Mn6O8 | 11.203 | 12 | −171.78901 |  | 0.0216 |
| VASP | r2scan+rvv10 (spin) | 500 | Mn6O8 | 11.203 | 12 | −172.17919 |  | 0.1268 |
| VASP | r2scan+rvv10 (spin) | 500 | Mn6O8 | 11.203 | 18 | −172.27455 |  | 0.2001 |
| VASP | r2scan+rvv10 (spin) | 600 | Mn6O8 | 11.008 | 8 | −172.36943 | 0.025 | 0.0119 |
| VASP | r2scan+rvv10 (spin) | 500 | Mn1S1 | 21.856 | 10 | −25.88252 |  | 0.0000 |
| VASP | r2scan+rvv10 (spin) | 600 | Mn1S1 | 22.296 | 10 | −25.89630 | −0.123 | 0.0000 |
| VASP | r2scan+rvv10 (spin) | 600 | Mn1S1 | 22.296 | 45 | −25.90011 | 0.049 | 0.0000 |
| VASP | r2scan+rvv10 (spin) | 500 | Mn2S2 | 22.296 | 20 | −52.12881 |  | 0.0000 |
| VASP | r2scan+rvv10 (spin) | 500 | Mn1S1 | 22.296 | 16 | −25.88930 |  | 0.0000 |
| VASP | r2scan+rvv10 (spin) | 500 | Mn2S2 | 22.296 | 16 | −52.04869 |  | 0.2120 |
| VASP | r2scan+rvv10 (spin) | 500 | Mn4S4 | 22.296 | 15 | −104.27613 |  | 0.0000 |
| VASP | r2scan+rvv10 (spin) | 500 | Mn1S1 | 22.296 | 19 | −25.89015 |  | 0.0000 |
| VASP | r2scan+rvv10 (spin) | 600 | Mn4S4 | 20.925 | 5 | −104.41390 | 0.005 | 0.0000 |
| VASP | r2scan+rvv10 (spin) | 600 | Mn2S2 | 20.926 | 9 | −52.20522 | 0.123 | 0.0000 |
| VASP | r2scan+rvv10 (spin) | 600 | Mn4S4 | 20.925 | 21 | −104.43273 | 0.298 | 0.0000 |
| VASP | r2scan+rvv10 (spin) | 600 | Mn2S2 | 20.926 | 39 | −52.20700 | 0.370 | 0.0000 |
| VASP | r2scan+rvv10 (spin) | 500 | Sn12O24 | 12.013 | 6 | −499.65001 |  | 0.0407 |
| VASP | r2scan+rvv10 | 600 | Sn12O24 | 11.934 | 6 | −499.66321 | 0.077 | 0.0116 |
| VASP | r2scan+rvv10 | 600 | Sn12O24 | 11.934 | 18 | −499.67825 | 0.056 | 0.0099 |
| VASP | r2scan+rvv10 (spin) | 500 | Sn4S4 | 25.515 | 10 | −132.72158 |  | 0.0252 |
| VASP | r2scan+rvv10 | 600 | Sn4S4 | 24.642 | 8 | −132.74426 | 0.032 | 0.0032 |
| VASP | r2scan+rvv10 | 600 | Sn4S4 | 24.642 | 27 | −132.76721 | 0.040 | 0.0613 |
